# A search for the easiest hydrolysis for F1-1: Zr2Ti2Mn3Fe2Sn3F44

Its self-consistent runs, the preliminary ones and those for corrections included. Energies and band edges depend on the cutoff and k-points, and different programs and functionals share no zero
| Program | Functional | Cutoff (eV) | Cell | Å³/atom | k-points | Energy (eV) | Pressure (GPa) | Largest force (eV/Å) |
| --- | --- | --- | --- | --- | --- | --- | --- | --- |
| VASP | r2scan+rvv10 (spin) | 500 | Fe2F6 | 12.283 | 13 | −67.98417 |  | 0.0476 |
| VASP | r2scan+rvv10 (spin) | 600 | Fe2F6 | 11.911 | 10 | −68.11831 | 0.005 | 0.0015 |
| VASP | r2scan+rvv10 | 500 | Fe2F6 | 11.911 | 13 | −63.11459 |  | 0.6671 |
| VASP | r2scan+rvv10 (spin) | 500 | Fe2F6 | 11.911 | 13 | −67.98837 |  | 0.0111 |
| VASP | r2scan+rvv10 (spin) | 500 | Fe2F6 | 11.911 | 13 | −68.33049 |  | 0.1165 |
| VASP | r2scan+rvv10 (spin) | 500 | Fe4F12 | 11.911 | 16 | −136.20749 |  | 0.1382 |
| VASP | r2scan+rvv10 (spin) | 500 | Fe4F12 | 11.911 | 8 | −136.34134 |  | 0.2081 |
| VASP | r2scan+rvv10 (spin) | 500 | Fe4F12 | 11.911 | 16 | −136.43503 |  | 0.1391 |
| VASP | r2scan+rvv10 (spin) | 600 | Fe2F6 | 11.923 | 10 | −68.47519 | −0.068 | 0.0034 |
| VASP | r2scan+rvv10 (spin) | 500 | Mn4F16 | 12.759 | 8 | −160.50794 |  | 0.4167 |
| VASP | r2scan+rvv10 (spin) | 600 | Mn4F16 | 11.637 | 6 | −160.60098 | −0.051 | 0.0156 |
| VASP | r2scan+rvv10 | 500 | Mn4F16 | 11.637 | 8 | −150.71328 |  | 0.6229 |
| VASP | r2scan+rvv10 (spin) | 500 | Mn4F16 | 11.637 | 8 | −160.61194 |  | 0.0426 |
| VASP | r2scan+rvv10 (spin) | 500 | Mn4F16 | 11.637 | 10 | −160.62409 |  | 0.0873 |
| VASP | r2scan+rvv10 (spin) | 500 | Mn4F16 | 11.637 | 8 | −160.61046 |  | 0.0363 |
| VASP | r2scan+rvv10 (spin) | 500 | Mn8F32 | 11.637 | 7 | −321.16904 |  | 0.0856 |
| VASP | r2scan+rvv10 (spin) | 500 | Mn4F16 | 11.637 | 11 | −160.61376 |  | 0.0424 |
| VASP | r2scan+rvv10 (spin) | 600 | Mn4F16 | 11.637 | 27 | −160.61210 | −0.061 | 0.0689 |
| VASP | r2scan+rvv10 (spin) | 500 | Mn2F6 | 13.668 | 17 | −71.84267 |  | 0.0373 |
| VASP | r2scan+rvv10 (spin) | 600 | Mn2F6 | 12.461 | 24 | −71.87820 | −0.060 | 0.0074 |
| VASP | r2scan+rvv10 (spin) | 600 | Mn2F6 | 12.377 | 23 | −71.89518 | 0.064 | 0.0066 |
| VASP | r2scan+rvv10 (spin) | 600 | Mn2F6 | 12.377 | 68 | −71.89193 | 0.130 | 0.0760 |
| VASP | r2scan+rvv10 (spin) | 500 | Mn2F6 | 12.377 | 44 | −71.59197 |  | 1.0385 |
| VASP | r2scan+rvv10 (spin) | 500 | Mn2F6 | 12.377 | 44 | −71.88861 |  | 0.0784 |
| VASP | r2scan+rvv10 (spin) | 500 | Mn4F12 | 12.377 | 26 | −143.61460 |  | 0.4205 |
| VASP | r2scan+rvv10 (spin) | 500 | Mn4F12 | 12.377 | 26 | −143.24393 |  | 0.8805 |
| VASP | r2scan+rvv10 (spin) | 500 | Mn4F12 | 12.377 | 25 | −143.51752 |  | 0.4931 |
| VASP | r2scan+rvv10 (spin) | 500 | Mn2F6 | 12.377 | 46 | −71.87882 |  | 0.0547 |
| VASP | r2scan+rvv10 (spin) | 500 | Mn4F12 | 12.377 | 25 | −143.52435 |  | 0.5323 |
| VASP | r2scan+rvv10 (spin) | 500 | Mn2F6 | 12.377 | 46 | −71.88487 |  | 0.0517 |
| VASP | r2scan+rvv10 (spin) | 600 | Mn2F6 | 11.724 | 17 | −71.80484 | −0.011 | 0.0030 |
| VASP | r2scan+rvv10 (spin) | 600 | Mn2F6 | 12.377 | 150 | −71.89307 | 0.135 | 0.0315 |
| VASP | r2scan+rvv10 (spin) | 500 | Sn1F4 | 13.964 | 12 | −48.78320 |  | 0.0914 |
| VASP | r2scan+rvv10 | 600 | Sn1F4 | 12.741 | 12 | −48.84152 | 0.053 | 0.0199 |
| VASP | r2scan+rvv10 | 600 | Sn1F4 | 12.714 | 12 | −48.84157 | 0.002 | 0.0003 |
| VASP | r2scan+rvv10 | 600 | Sn1F4 | 12.714 | 38 | −48.84040 | −0.134 | 0.0017 |
| VASP | r2scan+rvv10 (spin) | 500 | Ti2F8 | 12.871 | 9 | −88.83157 |  | 0.1337 |
| VASP | r2scan+rvv10 | 600 | Ti2F8 | 12.195 | 9 | −88.89187 | 0.122 | 0.0317 |
| VASP | r2scan+rvv10 | 600 | Ti2F8 | 12.195 | 30 | −88.89255 | 0.163 | 0.0321 |
| VASP | r2scan+rvv10 (spin) | 500 | Zr4F16 | 12.027 | 11 | −224.07133 |  | 0.0439 |
| VASP | r2scan+rvv10 | 600 | Zr4F16 | 11.858 | 6 | −224.08646 | −0.092 | 0.0165 |
| VASP | r2scan+rvv10 | 600 | Zr4F16 | 11.858 | 32 | −224.08628 | −0.094 | 0.0166 |
| VASP | r2scan+rvv10 | 600 | O1H2 | 650.000 | 1 | −15.06425 | −0.002 | 0.0013 |
| VASP | r2scan+rvv10 | 600 | O1H2 | 650.000 | 1 | −15.06427 | −0.002 | 0.0012 |
| VASP | r2scan+rvv10 | 600 | F1H1 | 975.000 | 1 | −9.02222 | 0.001 | 0.0006 |
| VASP | r2scan+rvv10 | 600 | F1H1 | 975.000 | 1 | −9.02222 | 0.001 | 0.0008 |
| VASP | r2scan+rvv10 (spin) | 500 | Mn2O4 | 9.216 | 24 | −67.52365 |  | 0.0808 |
| VASP | r2scan+rvv10 (spin) | 600 | Mn2O4 | 9.145 | 24 | −67.55967 | 0.190 | 0.0027 |
| VASP | r2scan+rvv10 (spin) | 600 | Mn2O4 | 9.145 | 84 | −67.56318 | 0.190 | 0.0009 |
| VASP | r2scan+rvv10 | 500 | Mn2O4 | 9.145 | 36 | −64.30268 |  | 0.3744 |
| VASP | r2scan+rvv10 (spin) | 500 | Mn2O4 | 9.145 | 36 | −67.52875 |  | 0.0042 |
| VASP | r2scan+rvv10 (spin) | 500 | Mn2O4 | 9.145 | 36 | −67.63208 |  | 0.0850 |
| VASP | r2scan+rvv10 (spin) | 500 | Mn4O8 | 9.145 | 20 | −135.22789 |  | 0.2880 |
| VASP | r2scan+rvv10 (spin) | 500 | Mn2O4 | 9.145 | 40 | −67.52808 |  | 0.0040 |
| VASP | r2scan+rvv10 (spin) | 500 | Mn4O8 | 9.145 | 30 | −135.19733 |  | 0.1274 |
| VASP | r2scan+rvv10 (spin) | 500 | Mn2O4 | 9.145 | 39 | −67.52843 |  | 0.0041 |
| VASP | r2scan+rvv10 (spin) | 500 | Mn4O8 | 9.145 | 26 | −135.25944 |  | 0.0904 |
| VASP | r2scan+rvv10 (spin) | 500 | Mn4O8 | 9.145 | 36 | −135.24292 |  | 0.0984 |
| VASP | r2scan+rvv10 (spin) | 500 | Mn2O4 | 9.145 | 46 | −67.52791 |  | 0.0040 |
| VASP | r2scan+rvv10 (spin) | 600 | Mn4O8 | 9.107 | 8 | −135.30202 | 0.196 | 0.0148 |
| VASP | r2scan+rvv10 (spin) | 600 | Mn2O4 | 9.145 | 84 | −67.66625 | −1.633 | 0.0807 |
| VASP | r2scan+rvv10 (spin) | 500 | Mn1Sn1F6 | 14.258 | 10 | −79.92128 |  | 0.1148 |
| VASP | r2scan+rvv10 (spin) | 600 | Mn1Sn1F6 | 13.551 | 6 | −79.93011 | 0.237 | 0.0217 |
| VASP | r2scan+rvv10 (spin) | 500 | Mn2Sn2F12 | 13.551 | 20 | −159.84082 |  | 0.0474 |
| VASP | r2scan+rvv10 (spin) | 500 | Mn1Sn1F6 | 13.551 | 14 | −79.95154 |  | 0.0308 |
| VASP | r2scan+rvv10 (spin) | 500 | Mn1Sn1F6 | 13.551 | 10 | −79.94590 |  | 0.0259 |
| VASP | r2scan+rvv10 (spin) | 500 | Mn2Sn2F12 | 13.551 | 5 | −159.91456 |  | 0.0368 |
| VASP | r2scan+rvv10 (spin) | 600 | Mn2Sn2F12 | 13.551 | 18 | −159.86886 | 0.168 | 0.0329 |
| VASP | r2scan+rvv10 (spin) | 500 | Fe2F6 | 13.007 | 13 | −67.94432 |  | 0.0403 |
| VASP | r2scan+rvv10 (spin) | 600 | Fe2F6 | 11.873 | 6 | −68.11640 | −0.013 | 0.0040 |
| VASP | r2scan+rvv10 | 500 | Fe2F6 | 11.873 | 13 | −63.12322 |  | 0.6766 |
| VASP | r2scan+rvv10 (spin) | 500 | Fe2F6 | 11.873 | 13 | −67.98803 |  | 0.0093 |
| VASP | r2scan+rvv10 (spin) | 500 | Fe2F6 | 11.873 | 13 | −68.32912 |  | 0.1212 |
| VASP | r2scan+rvv10 (spin) | 500 | Fe4F12 | 11.873 | 16 | −136.19922 |  | 0.1388 |
| VASP | r2scan+rvv10 (spin) | 500 | Fe4F12 | 11.873 | 8 | −136.33968 |  | 0.2048 |
| VASP | r2scan+rvv10 (spin) | 500 | Fe4F12 | 11.873 | 16 | −136.42641 |  | 0.1443 |
| VASP | r2scan+rvv10 (spin) | 600 | Fe2F6 | 12.008 | 10 | −68.47363 | −0.001 | 0.0001 |
| VASP | r2scan+rvv10 (spin) | 500 | Mn2O4 | 9.253 | 18 | −67.52292 |  | 0.0114 |
| VASP | r2scan+rvv10 (spin) | 600 | Mn2O4 | 9.175 | 18 | −67.55778 | 0.275 | 0.0005 |
| VASP | r2scan+rvv10 (spin) | 600 | Mn2O4 | 9.175 | 54 | −67.55910 | 0.184 | 0.0011 |
| VASP | r2scan+rvv10 | 500 | Mn2O4 | 9.175 | 26 | −64.34221 |  | 0.2626 |
| VASP | r2scan+rvv10 (spin) | 500 | Mn2O4 | 9.175 | 26 | −67.52612 |  | 0.0024 |
| VASP | r2scan+rvv10 (spin) | 500 | Mn2O4 | 9.175 | 26 | −67.63967 |  | 0.0389 |
| VASP | r2scan+rvv10 (spin) | 500 | Mn4O8 | 9.175 | 13 | −135.23118 |  | 0.3013 |
| VASP | r2scan+rvv10 (spin) | 500 | Mn4O8 | 9.175 | 20 | −135.19635 |  | 0.1008 |
| VASP | r2scan+rvv10 (spin) | 500 | Mn4O8 | 9.175 | 16 | −135.24949 |  | 0.0899 |
| VASP | r2scan+rvv10 (spin) | 500 | Mn4O8 | 9.175 | 32 | −135.26540 |  | 0.0790 |
| VASP | r2scan+rvv10 (spin) | 500 | Mn2O4 | 9.175 | 30 | −67.52631 |  | 0.0034 |
| VASP | r2scan+rvv10 (spin) | 500 | Mn2O4 | 10.470 | 33 | −66.82555 |  | 0.4854 |
| VASP | r2scan+rvv10 (spin) | 500 | Mn2O4 | 10.470 | 33 | −66.86785 |  | 0.4736 |
| VASP | r2scan+rvv10 (spin) | 500 | Mn4O8 | 10.470 | 18 | −133.70891 |  | 0.5260 |
| VASP | r2scan+rvv10 (spin) | 600 | Mn4O8 | 9.128 | 6 | −135.30374 | 0.023 | 0.0062 |
| VASP | r2scan+rvv10 (spin) | 600 | Mn2O4 | 9.175 | 54 | −67.67277 | −1.566 | 0.0435 |
| VASP | r2scan+rvv10 (spin) | 500 | Zr6Fe2F30 | 11.983 | 6 | −404.17140 |  | 0.0528 |
| VASP | r2scan+rvv10 (spin) | 600 | Zr6Fe2F30 | 11.826 | 4 | −404.34215 | −0.050 | 0.0142 |
| VASP | r2scan+rvv10 | 500 | Zr6Fe2F30 | 11.826 | 6 | −398.24240 |  | 1.0083 |
| VASP | r2scan+rvv10 (spin) | 500 | Zr6Fe2F30 | 11.826 | 6 | −404.20883 |  | 0.0393 |
| VASP | r2scan+rvv10 (spin) | 500 | Zr6Fe2F30 | 11.826 | 6 | −404.20890 |  | 0.0350 |
| VASP | r2scan+rvv10 (spin) | 600 | Zr6Fe2F30 | 11.826 | 12 | −404.34462 | −0.065 | 0.0152 |
